# The study of a defect in HSE06 for S1: Dy3V3Pb2F32

Its self-consistent runs, the preliminary ones and those for corrections included. Energies and band edges depend on the cutoff and k-points, and different programs and functionals share no zero. A gap that is reported also takes in k-points off these meshes
| Program | Functional | Cutoff (eV) | Cell | Å³/atom | k-points | Energy (eV) | Band edges on its mesh (eV) | Pressure (GPa) | Largest force (eV/Å) |
| --- | --- | --- | --- | --- | --- | --- | --- | --- | --- |
| VASP | r2scan (4f in the core) | 600 | Pb2Dy3V3F32 | 13.131 | 13 | −482.27922 |  | 1.025 | 0.0416 |
| VASP | r2scan (4f in the core) | 600 | Pb2Dy3V3F32 | 13.131 | 50 | −482.27853 |  | 1.040 | 0.0407 |
| VASP | r2scan (4f in the core) | 600 | Pb2Dy3V3F32 | 13.131 | 50 | −482.27853 |  | 1.049 | 0.0466 |
| Our DFT code | hse06 (4f in the core) | 500 | Pb2Dy3V3F32 | 13.131 | 7 | −70245.19523 | 0.6852 5.2086 |  |  |
| VASP | r2scan (4f in the core) | 600 | Pb2Dy3V3F32 | 13.131 | 22 | −482.27848 |  | 1.040 | 0.0409 |
| VASP | r2scan (4f in the core) | 420 | Pb2Dy3V3F32 | 13.131 | 22 | −475.50351 |  | −4.550 | 0.5294 |
| VASP | r2scan+rvv10 (4f in the core) | 420 | Pb2Dy3V3F32 | 13.131 | 22 | −464.98101 |  | −5.581 | 0.5523 |
| VASP | hse06 (4f in the core) | 420 | Pb2Dy3V3F32 | 13.131 | 2 | −279.60344 |  |  |  |
| Our DFT code | hse06 (4f in the core) | 500 | Pb2Dy3V3F32 | 13.131 | 2 | −70245.11764 | 0.6952 5.2117 |  |  |
| Our DFT code | pbesol (4f in the core) | 500 | Pb2Dy3V3F32 | 13.131 | 13 | −81454.85985 | 2.1595 4.9018 | 1.158 | 0.1725 |
| Our DFT code | pbesol (4f in the core) | 500 | Pb2Dy3V3F32 | 13.131 | 50 | −81454.85988 | 2.1635 4.9016 | 1.158 | 0.1725 |
| Our DFT code | pbesol (4f in the core) | 500 | Pb2Dy3V3F32 | 13.131 | 50 | −81454.85988 | 2.1635 4.9016 |  |  |
| Our DFT code | pbesol (4f in the core) | 500 | Pb2Dy3V3F32 | 13.131 | 16 | −81454.85991 | 2.1619 4.9018 |  |  |

Its other runs
| Program | Run | Functional | Cutoff or basis | Atoms | k-mesh | Charge | Energy (eV) | Levels round the gap (eV) |
| --- | --- | --- | --- | --- | --- | --- | --- | --- |
| VASP | supercell | pbesol | 300 eV | 120 | one point |  | −689.81736 | −1.876 −1.869 0.662 0.664 |
| VASP | supercell | pbesol | 300 eV | 120 | one point | +1 | −680.16347 | −1.748 −1.721 0.341 0.563 |
| VASP | supercell | pbesol | 300 eV | 120 | one point | +1 | −680.28084 | −1.797 −1.782 0.372 0.624 |
| VASP | supercell | pbesol | 300 eV | 120 | one point | +1 | −680.15297 | −1.871 −1.866 0.299 0.633 |
| VASP | supercell | pbesol | 300 eV | 120 | one point | -1 | −680.43853 | −1.732 −0.537 0.631 0.684 |
| VASP | supercell | pbesol | 300 eV | 120 | one point | -1 | −680.44113 | −1.745 −0.559 0.617 0.671 |
| VASP | supercell | pbesol | 300 eV | 120 | one point | -1 | −680.43799 | −1.737 −0.535 0.619 0.673 |
| VASP | supercell | pbesol | 300 eV | 120 | one point | -1 | −680.43590 | −1.743 −0.526 0.634 0.686 |
| VASP | supercell | pbesol | 300 eV | 120 | one point | -1 | −680.43934 | −1.734 −0.550 0.630 0.683 |
| VASP | supercell | pbesol | 300 eV | 120 | one point |  | −680.17195 | −1.806 −0.166 0.692 0.708; −1.815 −1.804 0.060 0.693 |
| VASP | supercell | pbesol | 300 eV | 120 | one point |  | −680.17604 | −1.817 −0.213 0.686 0.707; −1.821 −1.815 0.018 0.688 |
| VASP | supercell | pbesol | 300 eV | 120 | one point |  | −680.17261 | −1.806 −0.167 0.686 0.702; −1.812 −1.805 0.060 0.688 |
| VASP | supercell | r2scan+rvv10 | 420 eV | 120 | one point |  | −1395.08244 | −2.457 −2.449 0.467 0.469 |
| VASP | supercell | r2scan+rvv10 | 420 eV | 120 | one point | +1 | −1409.88391 | −2.340 −2.326 0.454 0.500 |
| VASP | supercell | r2scan+rvv10 | 420 eV | 120 | one point | -1 | −1410.27606 | −2.248 −0.977 0.471 0.523 |
| VASP | supercell | r2scan+rvv10 | 420 eV | 120 | one point |  | −1409.76822 | −2.347 −0.490 0.528 0.551; −2.352 −2.341 0.018 0.530 |
| VASP | supercell | pbesol | 300 eV | 120 | one point |  | −689.81423 | −1.875 −1.866 0.661 0.666 |
| VASP | supercell | hse06 | 420 eV | 120 | one point | +1 | −828.09635 | −3.430 −3.413 0.801 0.836 |
| VASP | supercell | hse06 | 420 eV | 120 | one point |  | −838.46521 | −3.531 −3.526 0.803 0.807 |
| VASP | supercell | hse06 | 420 eV | 120 | one point |  | −827.85028 | −3.418 −0.979 0.860 0.890; −3.436 −3.411 0.316 0.861 |
| VASP | supercell | hse06 | 420 eV | 120 | one point | -1 | −828.41165 | −3.285 −1.509 0.796 0.842 |
